# Searches of neighbouring compositions: CoSn4S2N2O12

DFT here is VASP in r²SCAN+rVV10. “The potential” is a learned interatomic potential.

The lowest states of the two searches for CoSn5S2N2O14, in the potential:
group  atoms  Å³/atom  meV/atom
P1        48    13.45       0.0
P1        48    13.45       5.3
P1        48    13.34       5.9
P1        48    13.34       5.9
P1        48    13.25      10.9
P1        48    13.19      11.8
P1        24    11.30      49.7
P1        24    11.30      70.1
P1        24    11.52      72.5
P1        24    11.51      75.0
P1        24    11.26      79.3
P1        48    11.55      79.7

The lowest of them:
P1; a 5.856, b 5.900, c 20.471, α 87.8, β 88.6, γ 66.0
Co 0.133 0.670 0.776
Co 0.631 0.169 0.776
Sn 0.457 0.922 0.261
Sn 0.978 0.908 0.382
Sn 0.961 0.935 0.149
Sn 0.968 0.961 0.927
Sn 0.464 0.948 0.038
Sn 0.955 0.422 0.259
Sn 0.431 0.391 0.363
Sn 0.461 0.436 0.149
Sn 0.469 0.461 0.927
Sn 0.964 0.447 0.037
S 0.114 0.346 0.497
S 0.047 0.248 0.801
S 0.735 0.527 0.480
S 0.550 0.747 0.800
N 0.142 0.716 0.652
N 0.133 0.788 0.601
N 0.588 0.155 0.653
N 0.554 0.112 0.604
O 0.515 0.545 0.761
O 0.807 0.793 0.991
O 0.103 0.589 0.322
O 0.299 0.771 0.196
O 0.121 0.087 0.308
O 0.761 0.790 0.764
O 0.672 0.344 0.440
O 0.309 0.272 0.217
O 0.123 0.104 0.086
O 0.654 0.631 0.866
O 0.242 0.255 0.428
O 0.620 0.099 0.104
O 0.805 0.293 0.976
O 0.151 0.649 0.874
O 0.012 0.048 0.761
O 0.307 0.294 0.991
O 0.633 0.549 0.544
O 0.800 0.269 0.196
O 0.607 0.574 0.309
O 0.258 0.293 0.765
O 0.633 0.062 0.330
O 0.795 0.768 0.215
O 0.623 0.604 0.085
O 0.156 0.128 0.866
O 0.668 0.752 0.440
O 0.119 0.598 0.104
O 0.305 0.793 0.976
O 0.651 0.150 0.874
Co has 5 O at 2.00–2.07 Å; Sn has 3 to 6 O at 1.96–2.15 Å; S has 1 or 3 O at 1.43–1.60 Å; N–N contacts of 1.10 Å; S–S contacts of 2.07 Å.

The lowest states of the two searches for CoSn3S2N2O10, in the potential:
group  atoms  Å³/atom  meV/atom
P1        36    15.65       0.0
P1        36    16.30       1.4
P1        36    15.67       4.2
P1        36    15.58       5.8
P1        36    15.12       5.8
P1        36    15.15       5.8
P1        18    15.70       6.4
P1        36    15.97       7.0
P1        36    15.05       7.3
P1        36    16.05       7.4
P1        36    15.45      13.6
P1        36    14.87      20.2

The lowest of them:
P1; a 7.349, b 9.238, c 9.463, α 82.8, β 72.0, γ 67.2
Co 0.564 0.027 0.703
Co 0.567 0.024 0.204
Sn 0.568 0.389 0.594
Sn 0.932 0.110 0.296
Sn 0.939 0.507 0.796
Sn 0.574 0.383 0.094
Sn 0.933 0.109 0.791
Sn 0.937 0.509 0.295
S 0.258 0.245 0.978
S 0.678 0.812 0.995
S 0.259 0.244 0.477
S 0.680 0.812 0.496
N 0.244 0.786 0.956
N 0.338 0.706 0.397
N 0.228 0.715 0.337
N 0.349 0.685 0.884
O 0.445 0.212 0.028
O 0.671 0.844 0.840
O 0.476 0.881 0.104
O 0.815 0.876 0.027
O 0.205 0.402 0.908
O 0.297 0.126 0.873
O 0.758 0.636 0.010
O 0.085 0.248 0.109
O 0.703 0.177 0.688
O 0.803 0.344 0.389
O 0.443 0.212 0.528
O 0.475 0.881 0.602
O 0.763 0.636 0.512
O 0.813 0.878 0.532
O 0.208 0.399 0.403
O 0.299 0.122 0.373
O 0.680 0.843 0.340
O 0.083 0.250 0.607
O 0.707 0.172 0.188
O 0.809 0.340 0.889
Co has 6 O at 1.98–2.36 Å; Sn has 3 O at 2.05–2.38 Å; S has 4 O at 1.46–1.50 Å; N–N contacts of 1.10 Å.

The lowest states of the two searches for Co2Sn5S2N2O15, in the potential:
group  atoms  Å³/atom  meV/atom
P1        52    13.03       0.0
P1        52    13.16       4.5
P1        52    13.29       9.3
P1        52    13.14       9.6
P1        52    13.15      12.6
P1        52    13.63      13.4
P1        52    13.28      20.7
P1        52    13.31      21.4
P1        52    13.54      26.7
P1        52    13.54      27.2
P1        52    13.68      31.6
P1        52    13.22      31.7

The lowest of them:
P1; a 6.742, b 10.290, c 10.813, α 73.0, β 81.9, γ 71.1
Co 0.027 0.471 0.289
Co 0.542 0.408 0.360
Co 0.370 0.580 0.684
Co 0.732 0.970 0.417
Sn 0.453 0.918 0.711
Sn 0.421 0.239 0.170
Sn 0.805 0.632 0.690
Sn 0.146 0.362 0.872
Sn 0.642 0.940 0.016
Sn 0.243 0.954 0.409
Sn 0.864 0.035 0.675
Sn 0.912 0.243 0.163
Sn 0.697 0.272 0.900
Sn 0.120 0.958 0.963
S 0.702 0.714 0.377
S 0.322 0.246 0.603
S 0.211 0.689 0.392
S 0.782 0.396 0.534
N 0.731 0.625 0.981
N 0.611 0.616 0.060
N 0.215 0.638 0.971
N 0.141 0.606 0.067
O 0.838 0.256 0.639
O 0.497 0.149 0.022
O 0.090 0.569 0.741
O 0.636 0.342 0.063
O 0.871 0.684 0.275
O 0.210 0.250 0.735
O 0.434 0.980 0.515
O 0.202 0.121 0.253
O 0.983 0.430 0.485
O 0.143 0.958 0.753
O 0.326 0.366 0.285
O 0.567 0.869 0.318
O 0.804 0.748 0.488
O 0.841 0.428 0.829
O 0.428 0.949 0.890
O 0.534 0.119 0.646
O 0.002 0.175 0.984
O 0.505 0.708 0.732
O 0.131 0.353 0.061
O 0.400 0.625 0.315
O 0.674 0.508 0.610
O 0.953 0.020 0.494
O 0.709 0.124 0.260
O 0.395 0.375 0.549
O 0.773 0.854 0.709
O 0.824 0.377 0.272
O 0.127 0.849 0.312
O 0.290 0.730 0.505
O 0.430 0.393 0.821
O 0.783 0.077 0.854
Co has 4 or 5 O at 1.93–2.27 Å; Sn has 3 to 6 O at 1.93–2.48 Å; S has 3 O at 1.49–1.64 Å; N–N contacts of 1.10 Å.

The lowest states of the two searches for CoSn4S3N2O15, in the potential:
group  atoms  Å³/atom  meV/atom
P1        50    15.29       0.0
P1        50    16.12      10.5
P1        50    15.38      12.2
P1        50    16.26      12.4
P1        50    15.57      13.1
P1        50    16.25      14.7
P1        50    14.46      67.5
P1        50    14.67      68.9
P1        50    14.52      71.3
P1        50    14.66      72.6
P1        50    15.16      73.0
P1        50    14.67      74.1

The lowest of them:
P1; a 7.093, b 9.962, c 11.926, α 66.0, β 85.2, γ 83.7
Co 0.801 0.415 0.612
Co 0.904 0.747 0.651
Sn 0.945 0.734 0.116
Sn 0.140 0.132 0.520
Sn 0.127 0.362 0.174
Sn 0.539 0.216 0.896
Sn 0.728 0.724 0.382
Sn 0.617 0.813 0.888
Sn 0.525 0.609 0.704
Sn 0.742 0.378 0.333
S 0.163 0.438 0.721
S 0.285 0.839 0.476
S 0.193 0.734 0.853
S 0.439 0.624 0.176
S 0.707 0.104 0.592
S 0.736 0.223 0.129
N 0.948 0.123 0.884
N 0.275 0.047 0.140
N 0.177 0.961 0.187
N 0.079 0.054 0.919
O 0.566 0.033 0.686
O 0.609 0.309 0.025
O 0.550 0.730 0.189
O 0.259 0.001 0.412
O 0.080 0.666 0.968
O 0.079 0.367 0.653
O 0.405 0.774 0.402
O 0.315 0.841 0.861
O 0.246 0.327 0.835
O 0.824 0.193 0.628
O 0.928 0.279 0.093
O 0.489 0.611 0.058
O 0.001 0.262 0.360
O 0.894 0.513 0.185
O 0.747 0.492 0.436
O 0.677 0.710 0.773
O 0.639 0.400 0.762
O 0.734 0.649 0.572
O 0.315 0.611 0.838
O 0.320 0.523 0.640
O 0.383 0.810 0.592
O 0.662 0.256 0.237
O 0.474 0.476 0.280
O 0.844 0.998 0.562
O 0.099 0.779 0.505
O 0.068 0.815 0.752
O 0.019 0.534 0.752
O 0.608 0.206 0.478
O 0.742 0.068 0.158
O 0.233 0.660 0.188
Co has 5 or 6 O at 1.98–2.29 Å; Sn has 2 to 6 O at 1.98–2.40 Å; S has 4 O at 1.44–1.51 Å; N–N contacts of 1.10 Å.

The lowest states of the two searches for CoSn4SN2O9, in the potential:
group  atoms  Å³/atom  meV/atom
P1        34    14.57       0.0
P1        34    14.44       1.7
P1        34    14.25      11.9
P1        34    14.64      19.8
P1        34    14.93      20.5
P1        34    14.64      24.9
P1        34    11.63      51.4
P1        34    11.70      52.8
P1        34    11.62      54.3
P1        34    11.65      57.3
P1        34    11.56      59.3
P1        34    11.72      61.9

The lowest of them:
P1; a 6.278, b 7.787, c 10.360, α 85.1, β 89.7, γ 79.2
Co 0.048 0.190 0.759
Co 0.547 0.191 0.759
Sn 0.363 0.928 0.550
Sn 0.185 0.615 0.796
Sn 0.118 0.912 0.283
Sn 0.365 0.925 0.015
Sn 0.861 0.931 0.550
Sn 0.686 0.615 0.795
Sn 0.616 0.917 0.283
Sn 0.864 0.926 0.015
S 0.157 0.425 0.456
S 0.856 0.420 0.448
N 0.135 0.396 0.128
N 0.186 0.433 0.030
N 0.632 0.402 0.140
N 0.680 0.432 0.040
O 0.146 0.777 0.635
O 0.087 0.043 0.449
O 0.321 0.096 0.684
O 0.407 0.734 0.882
O 0.398 0.787 0.382
O 0.473 0.454 0.765
O 0.147 0.789 0.112
O 0.083 0.060 0.932
O 0.336 0.047 0.188
O 0.648 0.776 0.634
O 0.583 0.050 0.449
O 0.819 0.100 0.682
O 0.906 0.737 0.881
O 0.893 0.793 0.381
O 0.973 0.452 0.770
O 0.646 0.791 0.113
O 0.583 0.061 0.933
O 0.838 0.048 0.187
Co has 4 O at 1.92–2.02 Å; Sn has 5 or 6 O at 1.96–2.13 Å; N–N contacts of 1.10 Å; S–S contacts of 1.90 Å.

The lowest states of the two searches for Co2Sn4S2N2O13, in the potential:
group  atoms  Å³/atom  meV/atom
P1        46    15.46       0.0
P1        46    15.50       1.5
P1        46    14.71       1.6
P1        46    15.05       4.3
P1        46    15.14       8.2
P1        46    15.24       9.7
P1        46    14.23      57.4
P1        46    14.24      58.2
P1        46    13.71      60.3
P1        46    14.37      61.8
P1        46    14.51      63.5
P1        46    13.98      64.2

The lowest of them:
P1; a 5.384, b 10.490, c 13.841, α 68.1, β 83.4, γ 78.9
Co 0.424 0.419 0.070
Co 0.902 0.202 0.120
Co 0.428 0.940 0.078
Co 0.044 0.685 0.122
Sn 0.803 0.818 0.754
Sn 0.294 0.756 0.896
Sn 0.133 0.062 0.713
Sn 0.928 0.993 0.968
Sn 0.814 0.353 0.728
Sn 0.286 0.237 0.896
Sn 0.762 0.855 0.338
Sn 0.967 0.513 0.928
S 0.375 0.174 0.247
S 0.990 0.969 0.600
S 0.321 0.717 0.289
S 0.836 0.671 0.590
N 0.460 0.198 0.552
N 0.510 0.288 0.486
N 0.874 0.512 0.231
N 0.824 0.415 0.288
O 0.439 0.918 0.773
O 0.125 0.671 0.813
O 0.557 0.138 0.166
O 0.289 0.372 0.965
O 0.083 0.137 0.835
O 0.660 0.673 0.889
O 0.277 0.869 0.225
O 0.459 0.094 0.351
O 0.123 0.146 0.236
O 0.477 0.311 0.762
O 0.950 0.911 0.843
O 0.760 0.531 0.604
O 0.783 0.400 0.052
O 0.682 0.774 0.500
O 0.088 0.107 0.028
O 0.323 0.637 0.221
O 0.159 0.596 0.017
O 0.992 0.257 0.638
O 0.572 0.087 0.959
O 0.360 0.326 0.221
O 0.565 0.681 0.338
O 0.112 0.690 0.369
O 0.257 0.848 0.002
O 0.958 0.395 0.836
O 0.690 0.697 0.686
O 0.788 0.846 0.091
Co has 4 or 5 N/O at 1.90–2.28 Å; Sn has 3 to 6 O at 1.92–2.28 Å; S has 0 to 4 O at 1.44–1.55 Å; N–N contacts of 1.10 Å.
